# Phonons of S9 in DFT: Y2V4Cu3O16

Calculated with VASP (r²SCAN+rVV10) and phonopy.

## The displacements

| Run | Atom | Displacement (Å) | Energy above the undisplaced cell (meV) | Restoring force over displacement (eV/Å²) | Electronic steps |
| --- | --- | --- | --- | --- | --- |
| 1 | O 1 | 0.0106 −0.0170 −0.0000 | 1.53 | 7.618 | 25 |
| 2 | O 1 | 0.0157 0.0124 0.0000 | 1.55 | 7.629 | 25 |
| 3 | O 1 | 0.0029 0.0057 0.0189 | 4.64 | 23.022 | 25 |
| 4 | O 3 | 0.0106 −0.0170 −0.0000 | 3.40 | 17.274 | 25 |
| 5 | O 3 | 0.0157 0.0124 0.0000 | 1.33 | 6.540 | 25 |
| 6 | O 3 | 0.0029 0.0057 0.0189 | 3.77 | 18.746 | 25 |
| 7 | O 5 | 0.0106 −0.0170 −0.0000 | 5.20 | 25.751 | 25 |
| 8 | O 5 | 0.0157 0.0124 0.0000 | 2.98 | 14.149 | 25 |
| 9 | O 5 | 0.0029 0.0057 0.0189 | 2.50 | 12.174 | 25 |
| 10 | O 9 | 0.0106 −0.0170 −0.0000 | 0.88 | 4.282 | 25 |
| 11 | O 9 | 0.0157 0.0124 0.0000 | 1.75 | 8.802 | 25 |
| 12 | O 9 | 0.0029 0.0057 0.0189 | 4.49 | 22.305 | 25 |
| 13 | O 11 | 0.0106 −0.0170 −0.0000 | 0.94 | 4.449 | 25 |
| 14 | O 11 | 0.0157 0.0124 0.0000 | 5.92 | 29.768 | 25 |
| 15 | O 11 | 0.0029 0.0057 0.0189 | 2.22 | 10.707 | 25 |
| 16 | O 13 | 0.0106 −0.0170 −0.0000 | 1.38 | 6.902 | 25 |
| 17 | O 13 | 0.0157 0.0124 0.0000 | 7.73 | 38.328 | 25 |
| 18 | O 13 | 0.0029 0.0057 0.0189 | 1.71 | 8.741 | 25 |
| 19 | O 19 | 0.0106 −0.0170 −0.0000 | 5.27 | 26.379 | 25 |
| 20 | O 19 | 0.0157 0.0124 0.0000 | 1.29 | 6.657 | 25 |
| 21 | O 19 | 0.0029 0.0057 0.0189 | 2.41 | 12.122 | 25 |
| 22 | O 21 | 0.0106 −0.0170 −0.0000 | 4.94 | 24.706 | 25 |
| 23 | O 21 | 0.0157 0.0124 0.0000 | 1.98 | 9.905 | 25 |
| 24 | O 21 | 0.0029 0.0057 0.0189 | 3.27 | 16.599 | 25 |
| 25 | V 33 | 0.0106 −0.0170 −0.0000 | 9.09 | 44.988 | 25 |
| 26 | V 33 | 0.0157 0.0124 0.0000 | 8.27 | 41.058 | 25 |
| 27 | V 33 | 0.0029 0.0057 0.0189 | 10.24 | 50.488 | 25 |
| 28 | V 37 | 0.0106 −0.0170 −0.0000 | 8.62 | 42.936 | 25 |
| 29 | V 37 | 0.0157 0.0124 0.0000 | 9.83 | 49.602 | 25 |
| 30 | V 37 | 0.0029 0.0057 0.0189 | 10.49 | 52.189 | 25 |
| 31 | Cu 41 | 0.0106 −0.0170 −0.0000 | 1.93 | 9.395 | 25 |
| 32 | Cu 41 | 0.0157 0.0124 0.0000 | 3.36 | 16.818 | 25 |
| 33 | Cu 41 | 0.0029 0.0057 0.0189 | 3.01 | 15.590 | 25 |
| 34 | Cu 45 | 0.0106 −0.0170 −0.0000 | 2.75 | 13.651 | 25 |
| 35 | Cu 45 | 0.0157 0.0124 0.0000 | 2.34 | 11.682 | 25 |
| 36 | Cu 45 | 0.0029 0.0057 0.0189 | 2.87 | 14.358 | 25 |
| 37 | Y 47 | 0.0106 −0.0170 −0.0000 | 2.37 | 12.105 | 25 |
| 38 | Y 47 | 0.0157 0.0124 0.0000 | 2.18 | 11.089 | 25 |
| 39 | Y 47 | 0.0029 0.0057 0.0189 | 2.78 | 13.703 | 25 |
| 40 | O 1 | −0.0106 0.0170 0.0000 | 1.49 | 7.470 | 25 |
| 41 | O 1 | −0.0157 −0.0124 −0.0000 | 1.52 | 7.711 | 25 |
| 42 | O 1 | −0.0029 −0.0057 −0.0189 | 4.78 | 24.061 | 25 |
| 43 | O 3 | −0.0106 0.0170 0.0000 | 3.70 | 18.245 | 25 |
| 44 | O 3 | −0.0157 −0.0124 −0.0000 | 1.26 | 6.435 | 25 |
| 45 | O 3 | −0.0029 −0.0057 −0.0189 | 3.60 | 18.011 | 25 |
| 46 | O 5 | −0.0106 0.0170 0.0000 | 5.40 | 27.207 | 25 |
| 47 | O 5 | −0.0157 −0.0124 −0.0000 | 2.74 | 14.426 | 25 |
| 48 | O 5 | −0.0029 −0.0057 −0.0189 | 2.34 | 12.025 | 25 |
| 49 | O 9 | −0.0106 0.0170 0.0000 | 0.83 | 4.325 | 25 |
| 50 | O 9 | −0.0157 −0.0124 −0.0000 | 1.76 | 8.757 | 25 |
| 51 | O 9 | −0.0029 −0.0057 −0.0189 | 4.77 | 24.001 | 25 |
| 52 | O 11 | −0.0106 0.0170 0.0000 | 0.83 | 4.443 | 25 |
| 53 | O 11 | −0.0157 −0.0124 −0.0000 | 5.53 | 27.500 | 25 |
| 54 | O 11 | −0.0029 −0.0057 −0.0189 | 2.20 | 11.383 | 25 |
| 55 | O 13 | −0.0106 0.0170 0.0000 | 1.36 | 6.810 | 25 |
| 56 | O 13 | −0.0157 −0.0124 −0.0000 | 7.16 | 36.076 | 25 |
| 57 | O 13 | −0.0029 −0.0057 −0.0189 | 1.87 | 9.119 | 25 |
| 58 | O 19 | −0.0106 0.0170 0.0000 | 5.11 | 25.537 | 25 |
| 59 | O 19 | −0.0157 −0.0124 −0.0000 | 1.40 | 6.771 | 25 |
| 60 | O 19 | −0.0029 −0.0057 −0.0189 | 2.44 | 12.141 | 25 |
| 61 | O 21 | −0.0106 0.0170 0.0000 | 5.13 | 25.621 | 25 |
| 62 | O 21 | −0.0157 −0.0124 −0.0000 | 1.98 | 9.884 | 25 |
| 63 | O 21 | −0.0029 −0.0057 −0.0189 | 3.24 | 15.967 | 25 |
| 64 | V 33 | −0.0106 0.0170 0.0000 | 9.17 | 46.355 | 25 |
| 65 | V 33 | −0.0157 −0.0124 −0.0000 | 8.96 | 45.173 | 25 |
| 66 | V 33 | −0.0029 −0.0057 −0.0189 | 10.27 | 52.104 | 25 |
| 67 | V 37 | −0.0106 0.0170 0.0000 | 8.54 | 42.892 | 25 |
| 68 | V 37 | −0.0157 −0.0124 −0.0000 | 9.42 | 46.697 | 25 |
| 69 | V 37 | −0.0029 −0.0057 −0.0189 | 10.33 | 51.899 | 25 |
| 70 | Cu 41 | −0.0106 0.0170 0.0000 | 1.89 | 9.633 | 25 |
| 71 | Cu 41 | −0.0157 −0.0124 −0.0000 | 3.40 | 16.929 | 25 |
| 72 | Cu 41 | −0.0029 −0.0057 −0.0189 | 3.29 | 15.919 | 25 |
| 73 | Y 47 | −0.0106 0.0170 0.0000 | 2.48 | 12.152 | 25 |
| 74 | Y 47 | −0.0157 −0.0124 −0.0000 | 2.24 | 10.965 | 25 |
| 75 | Y 47 | −0.0029 −0.0057 −0.0189 | 2.71 | 13.753 | 25 |
| 76 | Cu 45 | −0.0106 0.0170 0.0000 | 2.75 | 13.651 | 25 |
| 77 | Cu 45 | −0.0157 −0.0124 −0.0000 | 2.34 | 11.681 | 25 |
| 78 | Cu 45 | −0.0029 −0.0057 −0.0189 | 2.87 | 14.358 | 25 |

## The run that the report quotes

```
DAV:  19    -0.578452684075E+03    0.19503E-03   -0.34082E-03 15304   0.295E-01    0.142E-01
DAV:  20    -0.578452766059E+03   -0.81984E-04   -0.54173E-04 15480   0.183E-01    0.121E-01
DAV:  21    -0.578452704817E+03    0.61242E-04   -0.14815E-04 15744   0.130E-01    0.933E-02
DAV:  22    -0.578452683424E+03    0.21393E-04   -0.93164E-05 13728   0.538E-02    0.469E-02
DAV:  23    -0.578452678573E+03    0.48512E-05   -0.15220E-05 11576   0.348E-02    0.351E-02
DAV:  24    -0.578452676484E+03    0.20889E-05   -0.19739E-05 12576   0.253E-02    0.118E-02
DAV:  25    -0.578452676079E+03    0.40469E-06   -0.13992E-06  6528   0.130E-02
   1 F= -.57845268E+03 E0= -.57845268E+03  d E =-.242695E-12  mag=     6.0000
```

```
  FREE ENERGIE OF THE ION-ELECTRON SYSTEM (eV)
  ---------------------------------------------------
  free  energy   TOTEN  =      -578.45267608 eV

  energy  without entropy=     -578.45267608  energy(sigma->0) =     -578.45267608
 POSITION                                       TOTAL-FORCE (eV/Angst)
 -----------------------------------------------------------------------------------
      7.90744      0.62176      7.99049        -0.006461      0.002918     -0.016722
      9.80214      6.60494      8.00253         0.010986      0.007488     -0.018385
      2.99424      3.73034      8.66486         0.004584     -0.005410     -0.001356
      8.61753      3.72492      8.67130        -0.180499      0.091184     -0.221517
      5.90967     -3.10910      1.08153        -0.008811     -0.002952     -0.000161
      7.80437      2.87407      1.09358        -0.002616      0.007133      0.005392
      9.68511     -0.92486      0.71053         0.006959      0.002273      0.010093
      4.06182     -0.91943      0.70410        -0.008037      0.007306     -0.010018
      6.76908      4.24706      3.36808        -0.000777      0.001851      0.035599
      4.87438     -1.73612      3.35603        -0.003401      0.001444      0.007927
      2.68107      0.97353      2.91818        -0.011970     -0.007840      0.001012
      8.30437      0.96811      2.92462         0.008724      0.005343      0.004586
      6.07130      3.38688      7.60480        -0.115134     -0.088241     -0.074224
     11.69459      3.38146      7.61124         0.002022      0.004690      0.002794
      6.76967      5.91459      8.29386         0.057003     -0.168200     -0.119804
      4.87498     -0.06859      8.28182         0.005424      0.011693      0.001966
      4.77191      2.18372      1.38491        -0.009995     -0.000710      0.021427
      2.87721     -3.79946      1.37286         0.000529      0.000742      0.004183
      7.32569      1.55256      5.53498        -0.008707      0.022159     -0.002341
      1.70240      1.55798      5.52854        -0.004581     -0.003616     -0.001921
      8.70951     -0.64989      5.58692         0.015641     -0.020415     -0.000625
      3.08622     -0.64447      5.58048        -0.012199     -0.011839     -0.001967
      5.91027     -1.44157      6.00731         0.002502     -0.001801     -0.004039
      7.80497      4.54161      6.01936         0.085861      0.000444     -0.449626
      3.96983      3.45537      3.78848         0.003451      0.008797      0.008694
      9.59313      3.44995      3.79491        -0.006747      0.015798      0.011682
      5.35366      1.25293      3.84041         0.005926     -0.002452      0.009270
     10.97695      1.24750      3.84685         0.006604     -0.010236      0.007807
      6.60805     -0.58140      1.77059        -0.000464     -0.004852      0.001148
      0.98476     -0.57597      1.76415         0.012222      0.007253      0.001474
      9.99827      1.83195      6.45721        -0.007587      0.002658     -0.010422
      4.37498      1.83737      6.45077         0.013215      0.007022      0.003539
      7.43208      4.40659      7.66625         0.196920      0.213767      1.000343
      5.54028     -1.57089      7.67315        -0.003501     -0.002356     -0.005996
      5.24437     -1.60680      1.69019         0.013035     -0.003541      0.005476
      7.13906      4.37638      1.70224        -0.008640     -0.015485     -0.025770
      8.56190      0.84366      6.44515         0.018180      0.003218      0.036254
      2.93861      0.84908      6.43871        -0.004192      0.005641      0.019437
      4.11744      1.96183      2.93024         0.007979      0.001083     -0.021138
      9.74074      1.95641      2.93668        -0.012021     -0.012681     -0.012697
      1.76886      1.03455      1.19471        -0.000162      0.002778      0.006826
      7.39215      1.02913      1.20115        -0.018788      0.003124     -0.043299
     10.91049      1.77093      8.18068        -0.007263     -0.024976     -0.002042
      5.28720      1.77636      8.17425        -0.013642     -0.020955      0.004256
      3.75899      2.98888      0.00924         0.029758     -0.002127     -0.011448
      1.86430     -2.99430     -0.00281        -0.010512     -0.005816     -0.000268
      6.86221     -0.43130      4.14607        -0.002407     -0.004141     -0.014948
      8.75691      5.55188      4.15812         0.031238      0.027279     -0.066363
      5.81714      3.23678      5.22932        -0.074491     -0.045908     -0.076267
      3.92244     -2.74639      5.21728         0.004841      0.001462      0.002183
 -----------------------------------------------------------------------------------
    total drift:                                0.000346      0.000206     -0.000318
```

## Frequencies at the wave vectors that the supercell holds, in THz

(0.500, 0.500, 0.000): 1.79 2.18 2.35 2.73 2.82 2.82 3.38 3.39 3.77 3.90 4.01 4.15 4.37 4.41 4.73 4.90 5.03 5.36 5.42 5.49 5.78 6.08 6.42 6.66 6.72 6.76 7.07 7.07 7.50 7.69 7.77 7.95 8.07 8.09 8.47 8.55 8.71 9.05 9.24 9.48 9.65 9.83 10.15 10.30 10.76 10.85 11.03 12.36 12.52 12.83 13.07 13.34 13.68 13.79 14.01 14.68 15.16 15.53 16.04 22.46 22.82 22.85 23.32 23.76 24.65 24.74 25.19 25.43 25.74 26.13 26.40 26.67 26.86 27.90 28.22

Further known sources of error: the phonons' missing dipole–dipole term.
